# Local structure and the atoms' vibrations: CeV3SbF20, polymorph F3

The nominal charges in CeV3SbF20 are Ce +3, V +4, Sb +5 and F -1.

Local structure and the atoms' vibrations of polymorph F3: near contacts, from the learned potential's harmonic phonons
Polymorph F3's values are those of ordering F3-1 (P1, 50 atoms) alone. It stands for 100% of the weight at 300 K, which is its own and that of any other orderings that weren't calculated and are assigned to it. It is periodic, so disorder among the sites isn't included.
| Pair | Contacts in the primitive cell | Mean length (Å) | Static variance (Å²) | Thermal σ² at 20 K (Å²) | At 300 K | Range of lengths (Å) | Range of σ² at 300 K |
| --- | --- | --- | --- | --- | --- | --- | --- |
| V–F | 36 | 1.868 | 0.0107 | 0.0024 | 0.0033 | 1.675 to 2.070 | 0.0016 to 0.0071 |
| Sb–F | 12 | 1.883 | 0.0020 | 0.0016 | 0.0019 | 1.837 to 1.966 | 0.0015 to 0.0026 |
| Ce–F from 1.97 Å | 1 | 1.965 | 0.0000 | 0.0017 | 0.0019 | 1.965 to 1.965 | 0.0019 to 0.0019 |
| Ce–F from 2.24 Å | 17 | 2.404 | 0.0084 | 0.0034 | 0.0085 | 2.238 to 2.554 | 0.0045 to 0.0141 |

The atoms' vibrations in F3, where β is the reduced partition function ratio for a nominal isotope one unit heavier than the element's mean mass
| Element | Kinetic energy at 300 K (meV) | Mean force constant (N/m) | 1000 ln β per mass unit at 300 K | At 600 K |
| --- | --- | --- | --- | --- |
| F | 48.32 | 161 | 18.46 | 5.01 |
| V | 50.98 | 560 | 9.09 | 2.49 |
| Sb | 46.64 | 865 | 2.48 | 0.68 |
| Ce | 41.25 | 289 | 0.68 | 0.18 |

Limits and warnings
The motion is harmonic, so the peaks are symmetric. These values have no error bar of their own.
The potential has no spins, so magnetic order, its heat capacity and its coupling to the lattice are left out.
In F3 43% of the rms force at 300 K isn't harmonic, so its values at that temperature and above are rough.
No separate long-range electric term is added to the phonons, so the splitting of longitudinal from transverse optical modes is missing at Γ and rough near it.

Wall time and hardware
The phonons, the pair distributions and the neutron spectra together, in the learned potential, for F3 (50 atoms in the cell): 112 s on one H100 and 20 CPU cores, both shared with up to five other calculations.
